# A search for the first reaction for F1-1: La2GaCu10Si5Sb6

Its self-consistent runs, the preliminary ones and those for corrections included. Energies and band edges depend on the cutoff and k-points, and different programs and functionals share no zero
| Program | Functional | Cutoff (eV) | Cell | Å³/atom | k-points | Energy (eV) | Pressure (GPa) | Largest force (eV/Å) |
| --- | --- | --- | --- | --- | --- | --- | --- | --- |
| VASP | r2scan+rvv10 (spin) | 500 | Ga1Sb1 | 28.853 | 10 | −36.64452 |  | 0.0000 |
| VASP | r2scan+rvv10 | 600 | Ga1Sb1 | 28.502 | 10 | −36.65003 | −0.022 | 0.0000 |
| VASP | r2scan+rvv10 | 600 | Ga1Sb1 | 28.502 | 20 | −36.70578 | −0.043 | 0.0000 |
| VASP | r2scan+rvv10 (spin) | 500 | La2Cu2Sb4 | 25.006 | 9 | −187.70236 |  | 0.2887 |
| VASP | r2scan+rvv10 | 600 | La2Cu2Sb4 | 24.812 | 12 | −187.57081 | −0.118 | 0.0064 |
| VASP | r2scan+rvv10 (spin) | 500 | La2Cu2Sb4 | 24.812 | 24 | −187.56647 |  | 0.0960 |
| VASP | r2scan+rvv10 | 500 | La2Cu2Sb4 | 24.812 | 24 | −187.56648 |  | 0.0835 |
| VASP | r2scan+rvv10 | 600 | La2Cu2Sb4 | 24.812 | 40 | −187.56931 | −0.197 | 0.0630 |
| VASP | r2scan+rvv10 | 600 | La2Cu2Sb4 | 24.765 | 40 | −187.60349 | 0.086 | 0.0218 |
| VASP | r2scan+rvv10 (spin) | 500 | La2Cu18Si8 | 13.396 | 5 | −327.00302 |  | 0.0903 |
| VASP | r2scan+rvv10 | 600 | La2Cu18Si8 | 13.267 | 6 | −326.72423 | 0.148 | 0.0110 |
| VASP | r2scan+rvv10 (spin) | 500 | La2Cu18Si8 | 13.267 | 12 | −326.97646 |  | 0.0751 |
| VASP | r2scan+rvv10 | 500 | La2Cu18Si8 | 13.267 | 12 | −326.97647 |  | 0.0750 |
| VASP | r2scan+rvv10 | 600 | La2Cu18Si8 | 13.267 | 18 | −326.84284 | −0.480 | 0.0817 |
| VASP | r2scan+rvv10 (spin) | 500 | In2P6 | 20.422 | 8 | −98.84855 |  | 0.1551 |
| VASP | r2scan+rvv10 | 600 | In2P6 | 20.115 | 12 | −98.85451 | 0.005 | 0.0146 |
| VASP | r2scan+rvv10 | 600 | In2P6 | 20.115 | 43 | −98.89200 | −0.147 | 0.0303 |
| VASP | r2scan+rvv10 (spin) | 500 | In1P1 | 25.702 | 10 | −31.77505 |  | 0.0000 |
| VASP | r2scan+rvv10 | 600 | In1P1 | 25.498 | 10 | −31.77584 | −0.017 | 0.0000 |
| VASP | r2scan+rvv10 | 600 | In1P1 | 25.498 | 20 | −31.80353 | −0.022 | 0.0000 |
| VASP | r2scan+rvv10 (spin) | 500 | In2P2 | 25.713 | 10 | −63.55590 |  | 0.0215 |
| VASP | r2scan+rvv10 | 600 | In2P2 | 25.526 | 8 | −63.48543 | −0.017 | 0.0019 |
| VASP | r2scan+rvv10 | 600 | In2P2 | 25.526 | 24 | −63.59063 | −0.103 | 0.0181 |
| VASP | r2scan+rvv10 (spin) | 500 | In1P1 | 20.687 | 10 | −31.31084 |  | 0.0000 |
| VASP | r2scan+rvv10 | 600 | In1P1 | 20.554 | 22 | −31.34427 | −0.018 | 0.0000 |
| VASP | r2scan+rvv10 | 600 | In1P1 | 20.554 | 104 | −31.33433 | −0.075 | 0.0000 |
| VASP | r2scan+rvv10 (spin) | 500 | Ga1P1 | 20.194 | 10 | −20.81963 |  | 0.0000 |
| VASP | r2scan+rvv10 | 600 | Ga1P1 | 20.194 | 8 | −20.72876 | −0.029 | 0.0000 |
| VASP | r2scan+rvv10 | 600 | Ga1P1 | 20.194 | 29 | −20.86275 | −0.456 | 0.0000 |
| VASP | r2scan+rvv10 (spin) | 500 | In1Sb1 | 35.034 | 8 | −47.82451 |  | 0.0000 |
| VASP | r2scan+rvv10 | 600 | In1Sb1 | 34.766 | 20 | −47.96158 | 0.001 | 0.0000 |
| VASP | r2scan+rvv10 | 600 | In1Sb1 | 34.766 | 72 | −47.97076 | −0.004 | 0.0000 |
| VASP | r2scan+rvv10 (spin) | 500 | Cu1Si2Ga1P4 | 18.251 | 8 | −77.19597 |  | 0.0227 |
| VASP | r2scan+rvv10 | 600 | Cu1Si2Ga1P4 | 18.238 | 6 | −77.16156 | 0.008 | 0.0012 |
| VASP | r2scan+rvv10 | 600 | Cu1Si2Ga1P4 | 18.238 | 24 | −77.20072 | 0.004 | 0.0174 |
